# Thermal expansion and heat capacity: Fe5Pd4O2F14, polymorph S4

The nominal charges in Fe5Pd4O2F14 are Fe +2, Pd +2, O -2 and F -1.

Thermal expansion and heat capacity of polymorph S4, from harmonic phonons in the learned potential
| At 300 K | Value | Error bar | The bar covers |
| --- | --- | --- | --- |
| Volume expansion, first order (10⁻⁶/K) | 58.4 | ±16.7 | supercell, mesh and strain; the two theories |
| Volume expansion, quasi-harmonic over volume (10⁻⁶/K) | 75.1 | ±17.5 | the two theories; the fit's range |
| Grüneisen parameter, αBV/Cv | 0.58 | ±0.17 | supercell, mesh and strain; the two theories |
| Cp (J/(K mol of atoms)) | 21.05 | ±0.12 | supercell, mesh and strain; the expansion's bar |
| Vibrational entropy (J/(K mol of atoms)) | 24.58 | ±0.01 | supercell, mesh and strain |
| Static bulk modulus (GPa) | 24.3 | ±0.1 | supercell, mesh and strain |
| Bulk modulus, quasi-harmonic over volume (GPa) | 20.6 | ±0.7 | the fit's range |
| Cp (J/(g K)) | 0.525 | ±0.003 | supercell, mesh and strain; the expansion's bar |
| Debye temperature of the hot limit, from the mean square frequency (K) | 613 | not calculated | nothing |

Linear expansion of S4 at 300 K, to first order (10⁻⁶/K)
| Run | Along a | Along b | Along c | Least principal value | Middle | Greatest |
| --- | --- | --- | --- | --- | --- | --- |
| Main | 8.7 | 8.7 | 25.3 | −2.2 | 29.6 | 31.0 |
| Repeated with other settings | 8.8 | 8.8 | 25.5 | −1.9 | 29.4 | 31.0 |

Against temperature
| T (K) | Volume expansion, first order (10⁻⁶/K) | Volume expansion, quasi-harmonic over volume (10⁻⁶/K) | Cp, first order (J/(g K)) | Bulk modulus, quasi-harmonic over volume (GPa) |
| --- | --- | --- | --- | --- |
| 100 | 34.5 | 40.5 | 0.261 | 22.8 |
| 200 | 52.6 | 63.6 | 0.441 | 21.7 |
| 300 | 58.4 | 75.1 | 0.525 | 20.6 |
| 400 | 60.8 | 84.2 | 0.567 | 19.3 |
| 600 | 62.6 | none | 0.604 | none |
| 900 | 63.5 | none | 0.628 | none |

Sources of the error bar on the first-order volume expansion of S4, added in quadrature
| Source | Arithmetic | Change (10⁻⁶/K) |
| --- | --- | --- |
| supercell, mesh and strain | 58.52 − 58.44 | 0.08 |
| the two theories | 75.11 − 58.44 | 16.67 |

Limits and warnings
No bar covers anharmonicity beyond the quasi-harmonic level or the functional's error.
For these phonons DFT's structure of S4 was relaxed afresh in the learned potential, which changed it by −0.3% in volume and up to 0.84 Å in an atom's place. The phonons are those of the result, which can differ from the search's structure too.
The potential has no spins, so magnetic order, its heat capacity and its coupling to the lattice are left out.
No separate long-range electric term is added to the phonons, so the splitting of longitudinal from transverse optical modes is missing at Γ and rough near it.
Values above room temperature assume that the phase survives. The electrons' heat capacity is left out.

Wall time and hardware
The relaxation and the phonons at rest, under strain and at each volume, with their tests, in the learned potential, for S4 (50 atoms in the cell): 294 s on one H100 and 20 CPU cores, both shared with up to five other calculations.


Relaxed in the learned potential, S4 has the same structure as S1 and S3, with no atom over 0.01 Å from its counterpart. So these
  values are that one structure's, and can't tell those polymorphs apart.